# A search for hops corrected by DFT for KTlV4AgAuO12: KTlV6Ag2Au2O18

Its self-consistent runs
| Program | Functional | Cutoff (eV) | Cell | Å³/atom | k-points | Energy (eV) | Pressure (GPa) | Largest force (eV/Å) |
| --- | --- | --- | --- | --- | --- | --- | --- | --- |
| VASP | r2scan+rvv10 (charge +1) | 600 | K3Tl3Ag3Au4V12O36 | 13.198 | 1 | −961.99656 | −1.471 | 0.3409 |
| VASP | r2scan+rvv10 (charge +1) | 600 | K3Tl3Ag3Au4V12O36 | 13.198 | 1 | −962.07574 | −1.357 | 0.1205 |
| VASP | r2scan+rvv10 (charge +1) | 600 | K3Tl3Ag3Au4V12O36 | 13.198 | 1 | −962.18758 | −1.855 | 0.3543 |
| VASP | r2scan+rvv10 (charge +1) | 600 | K3Tl3Ag3Au4V12O36 | 13.198 | 1 | −962.25505 | −1.656 | 0.4120 |
| VASP | r2scan+rvv10 (charge +1) | 600 | K3Tl3Ag3Au4V12O36 | 13.198 | 1 | −962.26787 | −1.621 | 0.1800 |
| VASP | r2scan+rvv10 (charge +1) | 600 | K3Tl3Ag3Au4V12O36 | 13.198 | 1 | −962.27081 | −0.986 | 0.4461 |
| VASP | r2scan+rvv10 (charge +1) | 600 | K3Tl3Ag3Au4V12O36 | 13.198 | 1 | −962.32054 | −0.898 | 0.2284 |
| VASP | r2scan+rvv10 (charge +1) | 600 | K3Tl3Ag3Au4V12O36 | 13.198 | 1 | −962.32693 | −0.843 | 0.1569 |
| VASP | r2scan+rvv10 (charge +1) | 600 | K3Tl3Ag3Au4V12O36 | 13.198 | 1 | −962.03173 | −1.768 | 0.3997 |
| VASP | r2scan+rvv10 (charge +1) | 600 | K3Tl3Ag3Au4V12O36 | 13.198 | 1 | −962.05611 | −1.490 | 0.5681 |
| VASP | r2scan+rvv10 (charge +1) | 600 | K3Tl3Ag3Au4V12O36 | 13.198 | 1 | −962.04469 | −1.429 | 0.4480 |
| VASP | r2scan+rvv10 (charge +1) | 600 | K3Tl3Ag3Au4V12O36 | 13.198 | 1 | −962.04593 | −1.458 | 0.1805 |
| VASP | r2scan+rvv10 (charge +1) | 600 | K3Tl3Ag3Au4V12O36 | 13.198 | 1 | −962.06639 | −1.604 | 0.2928 |
| VASP | r2scan+rvv10 (charge +1) | 600 | K3Tl3Ag3Au4V12O36 | 13.198 | 1 | −962.01828 | −1.864 | 0.8018 |
| VASP | r2scan+rvv10 (charge +1) | 600 | K3Tl3Ag3Au4V12O36 | 13.198 | 1 | −962.14004 | −1.743 | 0.4955 |
| VASP | r2scan+rvv10 (charge +1) | 600 | K3Tl3Ag3Au4V12O36 | 13.198 | 1 | −962.14734 | −1.725 | 0.3247 |
| VASP | r2scan+rvv10 (charge +1) | 600 | K3Tl3Ag3Au4V12O36 | 13.198 | 1 | −962.13699 | −1.740 | 0.2484 |
| VASP | r2scan+rvv10 (charge +1) | 600 | K3Tl3Ag3Au4V12O36 | 13.198 | 1 | −962.13775 | −1.779 | 0.1307 |
| VASP | r2scan+rvv10 (charge +1) | 600 | K3Tl3Ag3Au4V12O36 | 13.198 | 1 | −962.14969 | −1.783 | 0.2613 |
| VASP | r2scan+rvv10 (charge +1) | 600 | K3Tl3Ag3Au4V12O36 | 13.198 | 1 | −962.14328 | −1.779 | 0.0845 |
| VASP | r2scan+rvv10 (charge +1) | 600 | K3Tl3Ag3Au4V12O36 | 13.198 | 1 | −962.04241 | −1.800 | 0.4230 |
| VASP | r2scan+rvv10 (charge +1) | 600 | K3Tl3Ag3Au4V12O36 | 13.198 | 1 | −962.05951 | −1.500 | 0.4843 |
| VASP | r2scan+rvv10 (charge +1) | 600 | K3Tl3Ag3Au4V12O36 | 13.198 | 1 | −962.03005 | −1.401 | 0.6413 |
| VASP | r2scan+rvv10 (charge +1) | 600 | K3Tl3Ag3Au4V12O36 | 13.198 | 1 | −962.03165 | −1.415 | 0.3122 |
| VASP | r2scan+rvv10 (charge +1) | 600 | K3Tl3Ag3Au4V12O36 | 13.198 | 1 | −962.00508 | −1.409 | 0.6216 |
| VASP | r2scan+rvv10 (charge +1) | 600 | K3Tl3Ag3Au4V12O36 | 13.198 | 1 | −961.87331 | −1.636 | 1.3691 |
| VASP | r2scan+rvv10 (charge +1) | 600 | K3Tl3Ag3Au4V12O36 | 13.198 | 1 | −962.01884 | −1.578 | 0.4328 |
| VASP | r2scan+rvv10 (charge +1) | 600 | K3Tl3Ag3Au4V12O36 | 13.198 | 1 | −961.99169 | −1.509 | 0.5923 |
| VASP | r2scan+rvv10 (charge +1) | 600 | K3Tl3Ag3Au4V12O36 | 13.198 | 1 | −961.95145 | −1.200 | 0.7864 |
| VASP | r2scan+rvv10 (charge +1) | 600 | K3Tl3Ag3Au4V12O36 | 13.198 | 1 | −961.93830 | −1.266 | 0.6219 |
| VASP | r2scan+rvv10 (charge +1) | 600 | K3Tl3Ag3Au4V12O36 | 13.198 | 1 | −961.79881 | −1.295 | 0.8348 |
